# Thermal expansion and heat capacity: In2Ni3Si3, polymorph S5

The nominal charges in In2Ni3Si3 are In +3, Ni +2 and Si -4.

Thermal expansion and heat capacity of polymorph S5, from harmonic phonons in the learned potential
| At 300 K | Value | Error bar | The bar covers |
| --- | --- | --- | --- |
| Volume expansion, first order (10⁻⁶/K) | 50.3 | ±2.5 | supercell, mesh and strain; the two theories |
| Volume expansion, quasi-harmonic over volume (10⁻⁶/K) | 52.8 | ±3.0 | the two theories; the fit's range |
| Grüneisen parameter, αBV/Cv | 2.05 | ±0.10 | supercell, mesh and strain; the two theories |
| Cp (J/(K mol of atoms)) | 23.38 | ±0.07 | supercell, mesh and strain; the expansion's bar |
| Vibrational entropy (J/(K mol of atoms)) | 31.26 | ±0.01 | supercell, mesh and strain |
| Static bulk modulus (GPa) | 102.5 | ±0.1 | supercell, mesh and strain |
| Bulk modulus, quasi-harmonic over volume (GPa) | 88.7 | ±2.3 | the fit's range |
| Cp (J/(g K)) | 0.382 | ±0.001 | supercell, mesh and strain; the expansion's bar |
| Debye temperature of the hot limit, from the mean square frequency (K) | 426 | not calculated | nothing |

Linear expansion of S5 at 300 K, to first order (10⁻⁶/K)
| Run | Along a | Along b | Along c | Least principal value | Middle | Greatest |
| --- | --- | --- | --- | --- | --- | --- |
| Main | 28.1 | 12.7 | 9.1 | 7.8 | 12.7 | 29.7 |
| Repeated with other settings | 28.0 | 12.8 | 9.0 | 7.8 | 12.8 | 29.6 |

Against temperature
| T (K) | Volume expansion, first order (10⁻⁶/K) | Volume expansion, quasi-harmonic over volume (10⁻⁶/K) | Cp, first order (J/(g K)) | Bulk modulus, quasi-harmonic over volume (GPa) |
| --- | --- | --- | --- | --- |
| 100 | 35.0 | 35.4 | 0.224 | 96.1 |
| 200 | 46.6 | 48.0 | 0.340 | 92.5 |
| 300 | 50.3 | 52.8 | 0.382 | 88.7 |
| 400 | 51.8 | 55.5 | 0.402 | 84.9 |
| 600 | 53.0 | 59.0 | 0.423 | 77.7 |
| 900 | 53.5 | none | 0.442 | none |

Sources of the error bar on the first-order volume expansion of S5, added in quadrature
| Source | Arithmetic | Change (10⁻⁶/K) |
| --- | --- | --- |
| supercell, mesh and strain | 50.22 − 50.31 | −0.09 |
| the two theories | 52.78 − 50.31 | 2.47 |

Limits and warnings
No bar covers anharmonicity beyond the quasi-harmonic level or the functional's error.
In S5 46% of the rms force at 600 K isn't harmonic, so its values at that temperature and above are rough.
No separate long-range electric term is added to the phonons, so the splitting of longitudinal from transverse optical modes is missing at Γ and rough near it.
Values above room temperature assume that the phase survives. The electrons' heat capacity is left out.

Wall time and hardware
The relaxation and the phonons at rest, under strain and at each volume, with their tests, in the learned potential, for S5 (16 atoms in the cell): 157 s on one H100 and 20 CPU cores, both shared with up to five other calculations.


The route over volume fits a parabola to the phonons' free energy and entropy. On the same volumes, other polynomials give:
| T (K) | Fit | Volume expansion (10⁻⁶/K) | Bulk modulus (GPa) |
| --- | --- | --- | --- |
| 600 | Parabola, as above | 59.0 | 77.7 |
| 600 | Cubic | 47.6 | 94.3 |
| 600 | Quartic | 48.0 | 93.3 |
So these quasi-harmonic values hang on the fit's order, which no bar covers. The higher orders also follow the noise more, so they
  don't replace the parabola's.